# Excerpts of the magnetic runs: K8MnZn2Co2Cu2PtF24 (part 1 of 4)

The nominal charges in K8MnZn2Co2Cu2PtF24 are K +1, Mn +2, Zn +2, Co +2, Cu +2, Pt +2 and F -1.

Starting structure, polymorph F1 (state S1), as r²SCAN+rVV10 relaxed it
atoms  volume (Å³ an atom)
40     13.622

Our DFT code, linear response in r²SCAN+U, polymorph F1, in a first state, with U in = Co 4.0 eV, Cu 4.0 eV, Mn 4.0 eV, Pt 4.0 eV, cell repeated 2×1×1
Crystal: 80 atoms, lattice volume = 1089.756 Å³
Mn (atom 32 and its equivalents): n₀ = 5.1819, χ₀ = -0.0320 eV⁻¹, χ = -0.0306 eV⁻¹, U = 1.429 eV
Co (atom 33 and its equivalents): n₀ = 7.1615, χ₀ = -0.0350 eV⁻¹, χ = -0.0314 eV⁻¹, U = 3.246 eV
Co (atom 34 and its equivalents): n₀ = 7.1833, χ₀ = -0.0380 eV⁻¹, χ = -0.0337 eV⁻¹, U = 3.336 eV
Cu (atom 35 and its equivalents): n₀ = 9.1596, χ₀ = -0.0601 eV⁻¹, χ = -0.0546 eV⁻¹, U = 1.619 eV
Cu (atom 36 and its equivalents): n₀ = 9.1587, χ₀ = -0.0589 eV⁻¹, χ = -0.0537 eV⁻¹, U = 1.593 eV
Pt (atom 39 and its equivalents): n₀ = 8.4505, χ₀ = -0.1167 eV⁻¹, χ = -0.0874 eV⁻¹, U = 2.825 eV

Mean energy of the shell's filled levels (eV), polymorph F1, and the U at which r²SCAN+U meets HSE06: U in + (HSE06 − at U in) / (at U in + 1 − at U in)
element  measured from                      HSE06  at U in  at U in + 1  U (eV)
Mn       the mean of the filled F p levels  3.034  1.37     0.834        0.9

Our DFT code, linear response in r²SCAN+U, polymorph F1, in the lowest state of an earlier search, with U in = Co 3.29 eV, Cu 1.61 eV, Mn 0.9 eV, Pt 2.83 eV, cell repeated 2×1×1
Crystal: 80 atoms, lattice volume = 1089.756 Å³
Mn (atom 32 and its equivalents): n₀ = 5.2208, χ₀ = -0.0452 eV⁻¹, χ = -0.0398 eV⁻¹, U = 2.962 eV
Co (atom 33 and its equivalents): n₀ = 7.1699, χ₀ = -0.0383 eV⁻¹, χ = -0.0333 eV⁻¹, U = 3.932 eV
Co (atom 34 and its equivalents): n₀ = 7.1790, χ₀ = -0.0392 eV⁻¹, χ = -0.0340 eV⁻¹, U = 3.879 eV
Cu (atom 35 and its equivalents): n₀ = 9.1941, χ₀ = -0.0840 eV⁻¹, χ = -0.0674 eV⁻¹, U = 2.780 eV
Cu (atom 36 and its equivalents): n₀ = 9.1928, χ₀ = -0.0826 eV⁻¹, χ = -0.0666 eV⁻¹, U = 2.761 eV
Pt (atom 39 and its equivalents): n₀ = 8.4422, χ₀ = -0.1448 eV⁻¹, χ = -0.0987 eV⁻¹, U = 3.058 eV

Our DFT code, linear response in r²SCAN+U, polymorph F1, in the lowest state of the search below, with U in = Co 3.91 eV, Cu 2.77 eV, Mn 2.96 eV, Pt 3.06 eV, cell repeated 2×1×1
Crystal: 80 atoms, lattice volume = 1089.756 Å³
Mn (atom 32 and its equivalents): n₀ = 5.1942, χ₀ = -0.0357 eV⁻¹, χ = -0.0327 eV⁻¹, U = 2.551 eV
Co (atom 33 and its equivalents): n₀ = 7.1630, χ₀ = -0.0350 eV⁻¹, χ = -0.0309 eV⁻¹, U = 3.778 eV
Co (atom 34 and its equivalents): n₀ = 7.1705, χ₀ = -0.0360 eV⁻¹, χ = -0.0317 eV⁻¹, U = 3.777 eV
Cu (atom 35 and its equivalents): n₀ = 9.1790, χ₀ = -0.0724 eV⁻¹, χ = -0.0610 eV⁻¹, U = 2.471 eV
Cu (atom 36 and its equivalents): n₀ = 9.1784, χ₀ = -0.0715 eV⁻¹, χ = -0.0604 eV⁻¹, U = 2.465 eV
Pt (atom 39 and its equivalents): n₀ = 8.4450, χ₀ = -0.1328 eV⁻¹, χ = -0.0941 eV⁻¹, U = 2.985 eV

U by element, polymorph F1. The U used comes from the state before the last search, as the mean over that element's sites, and the last column is how far it moves when recalculated in that search's lowest state.
  This polymorph's U lies far from those of the other polymorphs and may be wrong, which would also change the cells relaxed with it and their couplings
element  U used (eV)  from             change (eV)
Co       3.91         linear response  -0.13
Cu       2.77         linear response  -0.3
Mn       2.96         linear response  -0.41
Pt       3.06         linear response  -0.08

Occupation-matrix control in r²SCAN+U, polymorph F1, Mn with 5 electrons: 5 of 5 starts converged (the shell has 1 high-spin filling), and the lowest 5 are listed
start                        above lowest (eV an ion)  gap (eV)  moments (μB)
↑ z2 xz yz x2-y2 xy, ↓ none  0.0000                    1.47      Mn +4.17 Co +2.63,+2.61 Cu +0.77,+0.77 Pt +0.03
↑ z2 xz yz xy, ↓ xy          2.2817                    0.17      Mn +2.55 Co +2.63,+2.61 Cu +0.77,+0.77 Pt +0.03
↑ z2 xz yz xy, ↓ xz          2.4189                    0.27      Mn +2.54 Co +2.63,+2.61 Cu +0.77,+0.77 Pt +0.03
↑ xz yz xy, ↓ xz xy          3.3724                    0.74      Mn +0.86 Co +2.63,+2.61 Cu +0.77,+0.77 Pt +0.03
↑ xz yz xy, ↓ yz xy          3.4063                    0.92      Mn +0.86 Co +2.63,+2.61 Cu +0.77,+0.77 Pt +0.03

Occupation-matrix control in r²SCAN+U, polymorph F1, Co with 7 electrons: 12 of 12 starts converged (the shell has 10 high-spin fillings), and the lowest 10 are listed
start                            above lowest (eV an ion)  gap (eV)  moments (μB)
↑ z2 xz yz x2-y2 xy, ↓ x2-y2 xy  0.0000                    1.47      Mn +4.17 Co +2.63,+2.61 Cu +0.77,+0.77 Pt +0.03
↑ z2 xz yz x2-y2 xy, ↓ xz yz     0.1087                    1.44      Mn +4.16 Co +2.63,+2.61 Cu +0.77,+0.78 Pt +0.03
↑ z2 xz yz x2-y2 xy, ↓ xz xy     0.1928                    1.45      Mn +4.17 Co +2.63,+2.61 Cu +0.77,+0.77 Pt +0.03
↑ z2 xz yz x2-y2 xy, ↓ yz xy     0.2083                    1.50      Mn +4.17 Co +2.63,+2.62 Cu +0.77,+0.77 Pt +0.03
↑ z2 xz yz x2-y2 xy, ↓ z2 xy     0.6804                    1.44      Mn +4.16 Co +2.62,+2.62 Cu +0.77,+0.76 Pt +0.03
↑ z2 xz yz x2-y2 xy, ↓ z2 yz     0.7799                    1.45      Mn +4.16 Co +2.63,+2.63 Cu +0.75,+0.77 Pt +0.03
↑ z2 xz yz x2-y2 xy, ↓ yz x2-y2  0.7799                    1.45      Mn +4.16 Co +2.63,+2.63 Cu +0.75,+0.77 Pt +0.03
↑ z2 xz yz x2-y2 xy, ↓ z2 xz     0.8052                    1.38      Mn +4.16 Co +2.63,+2.63 Cu +0.77,+0.76 Pt +0.02
↑ z2 xz yz x2-y2 xy, ↓ xz x2-y2  0.8052                    1.38      Mn +4.16 Co +2.63,+2.63 Cu +0.77,+0.76 Pt +0.02
↑ xz yz x2-y2 xy, ↓ xz yz xy     0.8749                    1.52      Mn +4.16 Co +0.89,+0.89 Cu +0.77,+0.77 Pt +0.03

Occupation-matrix control in r²SCAN+U, polymorph F1, Cu with 9 electrons: 5 of 5 starts converged (the shell has 5 high-spin fillings), and the lowest 5 are listed
start                                  above lowest (eV an ion)  gap (eV)  moments (μB)
↑ z2 xz yz x2-y2 xy, ↓ z2 xz yz xy     0.0000                    1.47      Mn +4.17 Co +2.63,+2.61 Cu +0.77,+0.77 Pt +0.03
↑ z2 xz yz x2-y2 xy, ↓ xz yz x2-y2 xy  0.0000                    1.47      Mn +4.17 Co +2.63,+2.61 Cu +0.77,+0.77 Pt +0.03
↑ z2 xz yz x2-y2 xy, ↓ z2 yz x2-y2 xy  0.0000                    1.47      Mn +4.17 Co +2.63,+2.61 Cu +0.77,+0.77 Pt +0.03
↑ z2 xz yz x2-y2 xy, ↓ z2 xz yz x2-y2  1.2440                    0.15      Mn +4.16 Co +2.63,+2.61 Cu +0.85,+0.86 Pt +0.01
↑ z2 xz yz x2-y2 xy, ↓ z2 xz x2-y2 xy  1.4046                    0.04      Mn +4.12 Co +2.63,+2.61 Cu +0.79,+0.80 Pt +0.01

Occupation-matrix control in r²SCAN+U, polymorph F1, Pt with 8 electrons: 12 of 12 starts converged, and the lowest 12 end within 1 meV an ion of each other
above lowest (eV an ion)  gap (eV)  moments (μB)
0.0000                    1.47      Mn +4.17 Co +2.63,+2.61 Cu +0.77,+0.77 Pt +0.03

U-ramping in r²SCAN+U, polymorph F1
share of U  E (eV)        gap (eV)
0           -78423.88351  0.089
0.1         -78423.55677  0.146
0.2         -78423.24027  0.269
0.4         -78422.62964  0.56
0.6         -78422.04713  0.851
0.8         -78421.48977  1.145
1           -78420.95501  1.441

The routes to the ground state at that U, polymorph F1. Each is named for its start, which the run is free to leave. The fillings tried have the nominal charge's count of electrons, or one within an electron of it. Where none of them beat the state that the search began with, an element's lowest filling is that state's
route                          E (eV)        gap (eV)  moments (μB)
lowest of all                  -78421.18922  1.887     Mn +4.14 Co -2.62,-2.61 Cu -0.76,-0.76 Pt -0.03
each element's lowest filling  -78421.09071  1.467     Mn +4.16 Co +2.63,+2.61 Cu +0.77,+0.77 Pt +0.03
Our code's search              -78421.18922  1.887     Mn +4.14 Co -2.62,-2.61 Cu -0.76,-0.76 Pt -0.03
U-ramping                      -78420.95501  1.441     Mn +4.16 Co +2.63,+2.61 Cu +0.77,+0.77 Pt +0.03

Unlike fillings after relaxation of the cell and atoms in r²SCAN+U+D4, polymorph F1. The spin orders are calculated on filling 1
state      atoms  volume (Å³ an atom)  space group  E (eV)        gap (eV)  moments (μB)
filling 1  40     13.859               P1           -78423.20827  2.074     Mn +4.25 Co +2.66,+2.64 Cu +0.78,+0.78 Pt +0.02
filling 2  40     13.845               P1           -78422.92586  2.035     Mn +4.24 Co +2.65,+2.62 Cu +0.78,+0.78 Pt +0.02
filling 3  40     13.771               P1           -78421.40621  1.986     Mn +4.23 Co +0.90,+0.89 Cu +0.78,+0.77 Pt +0.02

The same in HSE06+D4, polymorph F1
state      E (eV)        gap (eV)  moments (μB)
filling 1  -78297.96971  3.044     Mn +4.25 Co +2.65,+2.64 Cu +0.81,+0.81 Pt +0.02
filling 2  -78297.93203  3.024     Mn +4.24 Co +2.64,+2.62 Cu +0.80,+0.80 Pt +0.02
filling 3  -78295.98963  2.955     Mn +4.23 Co +0.89,+0.88 Cu +0.80,+0.80 Pt +0.02

The primitive cell to which the supercells and wavevectors below refer, and its spins, polymorph F1
a =   5.8295   0.0021  -0.0033  (Å; length 5.830)
b =  -0.0703   9.9545   0.0170  (Å; length 9.955)
c =  -2.7317  -1.9955   9.5510  (Å; length 10.132)
element  fractional position   moment (μB)
Mn       0.8745 0.2256 0.0517  +4.25
Co       0.2490 0.3516 0.8014  +2.66
Co       0.6256 0.4759 0.5589  +2.64
Cu       0.7120 0.8623 0.7855  +0.78
Cu       0.0385 0.5917 0.3155  +0.78

Collinear spin orders in r²SCAN+U, polymorph F1: the lowest 14 of 32, each against parallel spins in its own supercell (rows of the matrix on the primitive cell)
supercell    spins       above parallel (meV a primitive cell)  gap (eV)
100/010/001  ududd       -132.824                               2.19
110/020/001  uuduuddudd  -115.959                               2.24
110/020/001  uuduududdd  -104.561                               2.22
100/010/001  uuudd       -95.535                                2.20
100/010/001  uduud       -90.944                                2.23
110/020/001  uduudududu  -90.422                                2.24
100/010/001  ududu       -89.946                                2.26
110/020/001  uuuddudduu  -88.576                                2.10
100/010/001  uuddu       -75.676                                2.27
100/010/001  uuddd       -75.520                                2.19
110/020/001  uududuuddu  -73.931                                2.26
110/020/001  uududududu  -72.833                                2.23
110/020/001  uduuududdd  -72.711                                2.23
100/010/001  uudud       -72.263                                2.29

The order that is called the lowest from here on, polymorph F1
ududd in 100/010/001

Heisenberg fit, E = −Σ J s·s′ over pairs of unit spins within 7.0 Å, polymorph F1: 32 orders, rms energy 74.742 meV, rms miss of an order that is left out 1.029 meV
pair   distance (Å)  pairs a cell  J (meV)  error (meV)
Co–Co  4.05–4.15     2             -5.446   0.080
Co–Co  5.83–5.83     2             -0.076   0.102
Co–Cu  3.96–4.03     2             -10.501  0.089
Co–Cu  4.18–4.18     1             -0.658   0.140
Co–Cu  5.58–5.58     1             -0.207   0.209
Co–Cu  5.72–5.79     4             -0.145   0.044
Co–Cu  5.99–6.01     2             -0.187   0.135
Co–Cu  6.90–6.97     2             0.071    0.068
Co–Mn  4.12–4.20     2             -4.444   0.082
Co–Mn  5.82–5.88     3             -0.220   0.054
Cu–Cu  5.49–5.49     1             -1.405   0.136
Cu–Cu  5.79–5.83     3             -0.050   0.101
Cu–Cu  6.31–6.31     1             -0.091   0.160
Cu–Mn  4.01–4.02     2             -12.526  0.092
Cu–Mn  6.91–6.91     2             -0.016   0.085
Mn–Mn  5.83–5.83     1             -0.016   0.200

Our DFT code, HSE06, polymorph F1, the lowest order, run in supercell 110/020/001
Crystal: 80 atoms, lattice volume = 1108.698 Å³
Magnetization: 6.0000 μB (372.0000 up, 366.0000 down)
Absolute magnetization: 25.7257 μB (∫|ρ↑−ρ↓|, with the PAW one-centre terms)
E sigma→0 (E₀):  -156587.929941 eV

Our DFT code, HSE06, polymorph F1, a rival (uuduuddudd in 110/020/001), run in supercell 110/020/001
Crystal: 80 atoms, lattice volume = 1108.698 Å³
Magnetization: 0.0000 μB (369.0000 up, 369.0000 down)
Absolute magnetization: 25.8554 μB (∫|ρ↑−ρ↓|, with the PAW one-centre terms)
E sigma→0 (E₀):  -156587.884233 eV

That rival above the lowest order, polymorph F1. It is the closest among the orders that fit one supercell with the lowest, kept their moments before the hybrid and differ from it in the fitted pairs' alignments. The hybrid's difference is rounded to a hundredth of a meV
functional  meV a primitive cell
r²SCAN+U    16.865
HSE06       22.850

Classical Monte Carlo on the fitted couplings, without anisotropy, polymorph F1. The order parameter m is the root of the spins' share in their strongest wavevector, and the other columns are the largest cell's. χ is from the net moment's mean square with nothing subtracted, so in a cell with a net moment it grows with the cell
T (K)  m, 480 spins  m, 1800 spins  m, 4480 spins  C (k_B a spin)  χ (μB/T a spin)  net moment / saturation  wavevector
13.7   0.885         0.877          0.874          0.92            17.3             0.218                    0 0 0
18.1   0.845         0.832          0.829          1.22            12               0.209                    0 0 0
22.4   0.802         0.790          0.784          1.22            8.86             0.200                    0 0 0
29.7   0.724         0.710          0.698          1.17            5.51             0.182                    0 0 0
39.5   0.583         0.553          0.535          1.60            2.57             0.143                    0 0 0
50     0.306         0.194          0.133          1.18            0.0886           0.028                    0 0 0
64.7   0.217         0.128          0.088          0.76            0.0185           0.014                    0.071 0 0
80     0.201         0.113          0.076          0.56            0.0135           0.013                    0.071 0 0
106    0.193         0.108          0.071          0.29            0.0089           0.013                    0 0 0.125

Peaks in that Monte Carlo, polymorph F1
spins  peak of m's variance (K)  maximum of smoothed C (K)  its height (k_B a spin)
480    46.23                     42.3                       1.60
1800   45.44                     42.3                       1.73
4480   45.17                     45.5                       1.65
peak of m's variance for 8 sets of couplings drawn from the fit's errors, each cooled through half as many temperatures, 480 spins (K): 43.15, 43.68, 46.72, 45.92, 44.67, 46.42, 47.51, 47.48
their standard deviation (K): 1.68
m at the lowest temperature (2 K), from the smallest cell to the largest: 0.984, 0.983, 0.982
the largest cell's strongest wavevector at the 44 temperatures below the peak: 0 0 0 at 44
its highest m there: 0.982

The lowest order after its own relaxation in r²SCAN+U+D4, polymorph F1
state         atoms  volume (Å³ an atom)  space group  E (eV)       gap (eV)  moments (μB)
lowest order  40     13.832               P1           -78423.3447  2.199     Mn +4.22 Co -2.64,+2.63 Cu -0.76,-0.76 Pt -0.02



Our DFT code, the lowest of the runs with spin–orbit coupling, polymorph F1. Fully relativistic potentials give this energy a zero of its own.
  R²SCAN+U gives a shell that isn't half full too little orbital moment, in an f shell by several times, so its orbital and total
  moments here are unreliable
Magnetization: |M| = 3.0039 μB,  M = (-0.0024, +2.1260, +2.1222) μB
E sigma→0 (E₀):  -78379.800523 eV
--- Hubbard shell moments (per corrected site; Tr N in electrons; μ in μ_B) ---
  shell 0 (Mn): Tr N=5.1752  μ_S=(+0.0000, +3.3697, +3.3698)  μ_L=(+0.0001, +0.0004, +0.0003)  μ=(+0.0001, +3.3701, +3.3701)
  shell 1 (Co): Tr N=7.1646  μ_S=(+0.0001, -1.9861, -1.9861)  μ_L=(-0.0030, -0.0635, -0.0655)  μ=(-0.0029, -2.0496, -2.0516)
  shell 2 (Co): Tr N=7.1669  μ_S=(-0.0001, +1.9813, +1.9813)  μ_L=(+0.0013, +0.0652, +0.0660)  μ=(+0.0012, +2.0465, +2.0474)
  shell 3 (Cu): Tr N=9.1881  μ_S=(+0.0001, -0.5264, -0.5263)  μ_L=(+0.0082, -0.0383, -0.0340)  μ=(+0.0084, -0.5647, -0.5603)
  shell 4 (Cu): Tr N=9.1873  μ_S=(+0.0002, -0.5273, -0.5271)  μ_L=(+0.0090, -0.0413, -0.0356)  μ=(+0.0092, -0.5685, -0.5626)
  (the other shells' lines are left out)

Our DFT code, high-frequency dielectric tensor by linear response in HSE06, polymorph F1, and the hybrid's share of exact exchange
  2.304   -0.020    0.035
 -0.020    2.334    0.002
  0.035    0.002    2.342
3 / trace = 3 / 6.979 = 0.43
Our DFT code warned that the k-mesh looks too coarse for this response.

On the structure relaxed in r2SCAN+EpsX+D4, polymorph F1 (40 atoms, P1, 13.467 Å³ an atom). The gaps are between the points of a coarse k-mesh, and so are upper limits
method and order                E (eV)        gap (eV)  net moment (μB)  moments (μB)
r2SCAN+EpsX+D4, lowest order    -78389.21129  7.283     3.0              Mn +4.27 Co -2.68,+2.68 Cu -0.86,-0.86 Pt -0.01
r2SCAN+EpsX+D4, parallel spins  -78389.13491  7.273     13.0             Mn +4.28 Co +2.69,+2.69 Cu +0.87,+0.87 Pt +0.01
HSE06+D4, lowest order          -78297.95813  3.217     3.0              Mn +4.20 Co -2.62,+2.61 Cu -0.79,-0.79 Pt -0.02

The lowest order's own cell after that relaxation, and its moments over 0.3 μB, polymorph F1
a =   5.7722  -0.0129   0.0174  (Å; length 5.772)
b =  -0.0953   9.8668   0.0216  (Å; length 9.867)
c =  -2.6658  -1.9661   9.4464  (Å; length 10.010)
element  fractional position   moment (μB)
Mn       0.8743 0.2256 0.0513  +4.27
Co       0.2478 0.3525 0.8007  -2.69
Co       0.6252 0.4765 0.5583  +2.68
Cu       0.7075 0.8613 0.7860  -0.86
Cu       0.0430 0.5918 0.3152  -0.86

Starting structure, polymorph S400 (state S1278), as r²SCAN+rVV10 relaxed it
atoms  volume (Å³ an atom)
40     13.564

Our DFT code, linear response in r²SCAN+U, polymorph S400, in a first state, with U in = Co 4.0 eV, Cu 4.0 eV, Mn 4.0 eV, Pt 4.0 eV, cell repeated 1×1×1
Crystal: 40 atoms, lattice volume = 542.551 Å³
Mn (atom 32 and its equivalents): n₀ = 5.1921, χ₀ = -0.0324 eV⁻¹, χ = -0.0301 eV⁻¹, U = 2.381 eV
Co (atom 33 and its equivalents): n₀ = 7.1823, χ₀ = -0.0376 eV⁻¹, χ = -0.0328 eV⁻¹, U = 3.847 eV
Co (atom 34 and its equivalents): n₀ = 7.1781, χ₀ = -0.0356 eV⁻¹, χ = -0.0313 eV⁻¹, U = 3.824 eV
Cu (atom 35 and its equivalents): n₀ = 9.1138, χ₀ = -0.0425 eV⁻¹, χ = -0.0407 eV⁻¹, U = 1.023 eV
Cu (atom 36 and its equivalents): n₀ = 9.1262, χ₀ = -0.0473 eV⁻¹, χ = -0.0444 eV⁻¹, U = 1.339 eV
Pt (atom 39 and its equivalents): n₀ = 8.3180, χ₀ = -0.0631 eV⁻¹, χ = -0.0584 eV⁻¹, U = 1.284 eV

Mean energy of the shell's filled levels (eV), polymorph S400, and the U at which r²SCAN+U meets HSE06: U in + (HSE06 − at U in) / (at U in + 1 − at U in)
element  measured from                      HSE06  at U in  at U in + 1  U (eV)
Cu       the mean of the filled F p levels  0.216  -0.965   -1.563       2.03

Our DFT code, linear response in r²SCAN+U, polymorph S400, in the lowest state of an earlier search, with U in = Co 3.84 eV, Cu 2.03 eV, Mn 2.38 eV, Pt 1.28 eV, cell repeated 1×1×1
Crystal: 40 atoms, lattice volume = 542.551 Å³
Mn (atom 32 and its equivalents): n₀ = 5.2124, χ₀ = -0.0397 eV⁻¹, χ = -0.0353 eV⁻¹, U = 3.057 eV
Co (atom 33 and its equivalents): n₀ = 7.1774, χ₀ = -0.0372 eV⁻¹, χ = -0.0326 eV⁻¹, U = 3.788 eV
Co (atom 34 and its equivalents): n₀ = 7.1672, χ₀ = -0.0362 eV⁻¹, χ = -0.0317 eV⁻¹, U = 3.890 eV
Cu (atom 35 and its equivalents): n₀ = 9.1346, χ₀ = -0.0588 eV⁻¹, χ = -0.0522 eV⁻¹, U = 2.052 eV
Cu (atom 36 and its equivalents): n₀ = 9.1524, χ₀ = -0.0610 eV⁻¹, χ = -0.0545 eV⁻¹, U = 1.911 eV
Pt (atom 39 and its equivalents): n₀ = 8.3684, χ₀ = -0.0776 eV⁻¹, χ = -0.0695 eV⁻¹, U = 1.487 eV

Our DFT code, linear response in r²SCAN+U, polymorph S400, in the lowest state of an earlier search, with U in = Co 3.84 eV, Cu 1.98 eV, Mn 3.06 eV, Pt 1.49 eV, cell repeated 1×1×1
Crystal: 40 atoms, lattice volume = 542.551 Å³
Mn (atom 32 and its equivalents): n₀ = 5.2036, χ₀ = -0.0355 eV⁻¹, χ = -0.0326 eV⁻¹, U = 2.524 eV
Co (atom 33 and its equivalents): n₀ = 7.1775, χ₀ = -0.0371 eV⁻¹, χ = -0.0326 eV⁻¹, U = 3.785 eV
Co (atom 34 and its equivalents): n₀ = 7.1672, χ₀ = -0.0361 eV⁻¹, χ = -0.0316 eV⁻¹, U = 3.887 eV
Cu (atom 35 and its equivalents): n₀ = 9.1351, χ₀ = -0.0555 eV⁻¹, χ = -0.0507 eV⁻¹, U = 1.633 eV
Cu (atom 36 and its equivalents): n₀ = 9.1532, χ₀ = -0.0609 eV⁻¹, χ = -0.0544 eV⁻¹, U = 1.875 eV
Pt (atom 39 and its equivalents): n₀ = 8.3647, χ₀ = -0.0765 eV⁻¹, χ = -0.0687 eV⁻¹, U = 1.471 eV

Our DFT code, linear response in r²SCAN+U, polymorph S400, in the lowest state of the search below, with U in = Co 3.84 eV, Cu 1.75 eV, Mn 2.52 eV, Pt 1.47 eV, cell repeated 1×1×1
Crystal: 40 atoms, lattice volume = 542.551 Å³
Mn (atom 32 and its equivalents): n₀ = 5.2105, χ₀ = -0.0388 eV⁻¹, χ = -0.0349 eV⁻¹, U = 2.819 eV
Co (atom 33 and its equivalents): n₀ = 7.1775, χ₀ = -0.0372 eV⁻¹, χ = -0.0326 eV⁻¹, U = 3.789 eV
Co (atom 34 and its equivalents): n₀ = 7.1672, χ₀ = -0.0362 eV⁻¹, χ = -0.0317 eV⁻¹, U = 3.898 eV
Cu (atom 35 and its equivalents): n₀ = 9.1373, χ₀ = -0.0598 eV⁻¹, χ = -0.0536 eV⁻¹, U = 1.844 eV
Cu (atom 36 and its equivalents): n₀ = 9.1566, χ₀ = -0.0635 eV⁻¹, χ = -0.0563 eV⁻¹, U = 1.959 eV
Pt (atom 39 and its equivalents): n₀ = 8.3651, χ₀ = -0.0767 eV⁻¹, χ = -0.0688 eV⁻¹, U = 1.477 eV

U by element, polymorph S400. The U used comes from the state before the last search, as the mean over that element's sites, and the last column is how far it moves when recalculated in that search's lowest state.
  This polymorph's U lies far from those of the other polymorphs and may be wrong, which would also change the cells relaxed with it and their couplings
element  U used (eV)  from             change (eV)
Co       3.84         linear response  0.0
Cu       1.75         linear response  0.15
Mn       2.52         linear response  0.3
Pt       1.47         linear response  0.01

Occupation-matrix control in r²SCAN+U, polymorph S400, Mn with 5 electrons: 5 of 5 starts converged (the shell has 1 high-spin filling), and the lowest 5 are listed. Heights are counted from the state that the search began with, which lies below them all
start                        above lowest (eV an ion)  gap (eV)  moments (μB)
↑ z2 xz yz xy, ↓ yz          0.4104                    0.30      Mn +4.17 Co +2.61,+2.63 Cu +0.82,+0.81 Pt +1.33
↑ z2 xz yz x2-y2 xy, ↓ none  0.4106                    0.30      Mn +4.17 Co +2.61,+2.63 Cu +0.82,+0.81 Pt +1.33
↑ z2 xz yz xy, ↓ xz          0.4108                    0.30      Mn +4.17 Co +2.61,+2.63 Cu +0.82,+0.81 Pt +1.33
↑ xz yz xy, ↓ xz yz          3.5142                    0.03      Mn +1.02 Co +2.61,+2.63 Cu +0.75,+0.75 Pt +1.33
↑ xz yz xy, ↓ yz xy          3.5656                    0.04      Mn +1.03 Co +2.61,+2.63 Cu +0.75,+0.74 Pt +1.33

Occupation-matrix control in r²SCAN+U, polymorph S400, Co with 7 electrons: 12 of 12 starts converged (the shell has 10 high-spin fillings), and the lowest 10 are listed. Heights are counted from the state that the search began with, which lies below them all
start                            above lowest (eV an ion)  gap (eV)  moments (μB)
↑ z2 xz yz x2-y2 xy, ↓ x2-y2 xy  0.1070                    0.23      Mn +4.17 Co +2.61,+2.63 Cu +0.82,+0.81 Pt +1.33
↑ z2 xz yz x2-y2 xy, ↓ yz xy     0.2434                    0.14      Mn +4.17 Co +2.61,+2.63 Cu +0.82,+0.81 Pt +1.33
↑ z2 xz yz x2-y2 xy, ↓ xz yz     0.2848                    0.32      Mn +4.17 Co +2.61,+2.63 Cu +0.82,+0.81 Pt +1.33
↑ z2 xz yz x2-y2 xy, ↓ xz xy     0.2899                    0.13      Mn +4.16 Co +2.61,+2.63 Cu +0.82,+0.81 Pt +1.33
↑ z2 xz yz x2-y2 xy, ↓ xz x2-y2  0.8259                    0.23      Mn +4.17 Co +2.61,+2.67 Cu +0.79,+0.80 Pt +1.30
↑ z2 xz yz x2-y2 xy, ↓ z2 xz     0.8259                    0.23      Mn +4.17 Co +2.61,+2.67 Cu +0.79,+0.80 Pt +1.30
↑ z2 xz yz x2-y2 xy, ↓ z2 xy     0.8814                    0.42      Mn +4.17 Co +2.64,+2.67 Cu +0.77,+0.78 Pt +1.32
↑ z2 xz yz x2-y2 xy, ↓ z2 yz     0.9117                    0.28      Mn +4.16 Co +2.61,+2.67 Cu +0.78,+0.80 Pt +1.32
↑ z2 xz yz x2-y2 xy, ↓ yz x2-y2  0.9118                    0.28      Mn +4.16 Co +2.61,+2.67 Cu +0.78,+0.80 Pt +1.32
↑ xz yz x2-y2 xy, ↓ xz yz xy     0.9331                    0.39      Mn +4.16 Co +0.89,+0.92 Cu +0.82,+0.80 Pt +1.32

Occupation-matrix control in r²SCAN+U, polymorph S400, Cu with 9 electrons: 5 of 5 starts converged (the shell has 5 high-spin fillings), and the lowest 5 are listed
start                                  above lowest (eV an ion)  gap (eV)  moments (μB)
↑ z2 xz yz x2-y2 xy, ↓ z2 yz x2-y2 xy  0.0000                    0.73      Mn +4.13 Co +2.61,+2.62 Cu -0.73,-0.72 Pt +1.25
↑ z2 xz yz x2-y2 xy, ↓ z2 xz yz x2-y2  0.0909                    0.79      Mn +4.13 Co +2.61,+2.62 Cu -0.73,-0.72 Pt +1.26
↑ z2 xz yz x2-y2 xy, ↓ z2 xz x2-y2 xy  0.1774                    0.49      Mn +4.15 Co +2.61,+2.62 Cu -0.70,+0.81 Pt +1.29
↑ z2 xz yz x2-y2 xy, ↓ z2 xz yz xy     0.5338                    0.00      Mn +4.15 Co +2.61,+2.62 Cu +0.71,+0.79 Pt +1.26
↑ z2 xz yz x2-y2 xy, ↓ xz yz x2-y2 xy  0.5814                    0.00      Mn +4.13 Co +2.61,+2.62 Cu +0.81,+0.74 Pt +1.29

Occupation-matrix control in r²SCAN+U, polymorph S400, Pt with 8 electrons: 12 of 12 starts converged (the shell has 10 high-spin fillings), and the lowest 10 are listed. Heights are counted from the state that the search began with, which lies below them all
start                               above lowest (eV an ion)  gap (eV)  moments (μB)
↑ z2 xz yz x2-y2 xy, ↓ z2 yz x2-y2  0.0315                    0.58      Mn +4.17 Co +2.61,+2.60 Cu +0.76,+0.76 Pt -1.22
↑ z2 xz yz x2-y2 xy, ↓ z2 xz x2-y2  0.0315                    0.58      Mn +4.17 Co +2.61,+2.60 Cu +0.76,+0.76 Pt -1.22
↑ z2 xz yz x2-y2 xy, ↓ z2 x2-y2 xy  0.0315                    0.58      Mn +4.17 Co +2.61,+2.60 Cu +0.76,+0.76 Pt -1.22
↑ z2 xz yz xy, ↓ z2 xz yz xy        0.0315                    0.58      Mn +4.17 Co +2.61,+2.60 Cu +0.76,+0.76 Pt -1.22
↑ xz yz x2-y2 xy, ↓ xz yz x2-y2 xy  0.0315                    0.58      Mn +4.17 Co +2.61,+2.60 Cu +0.76,+0.76 Pt -1.22
↑ z2 xz yz x2-y2 xy, ↓ xz yz xy     0.4106                    0.30      Mn +4.17 Co +2.61,+2.63 Cu +0.82,+0.81 Pt +1.33
↑ z2 xz yz x2-y2 xy, ↓ xz yz x2-y2  0.4106                    0.30      Mn +4.17 Co +2.61,+2.63 Cu +0.82,+0.81 Pt +1.33
↑ z2 xz yz x2-y2 xy, ↓ yz x2-y2 xy  0.4106                    0.30      Mn +4.17 Co +2.61,+2.63 Cu +0.82,+0.81 Pt +1.33
↑ z2 xz yz x2-y2 xy, ↓ xz x2-y2 xy  0.4106                    0.30      Mn +4.17 Co +2.61,+2.63 Cu +0.82,+0.81 Pt +1.33
↑ z2 xz yz x2-y2 xy, ↓ z2 xz yz     0.6508                    0.33      Mn +4.17 Co +2.61,+2.62 Cu +0.79,+0.73 Pt +0.10

U-ramping in r²SCAN+U, polymorph S400
share of U  E (eV)        gap (eV)
0           -78423.66575  0.116
0.1         -78423.42274  0.187
0.2         -78423.18707  0.244
0.4         -78422.7352   0.367
0.6         -78422.30688  0.497
0.8         -78421.89882  0.637
1           -78421.51021  0.785

The routes to the ground state at that U, polymorph S400. Each is named for its start, which the run is free to leave. The fillings tried have the nominal charge's count of electrons, or one within an electron of it. Where none of them beat the state that the search began with, an element's lowest filling is that state's
route                          E (eV)        gap (eV)  moments (μB)
lowest of all                  -78421.69241  0.729     Mn +4.13 Co +2.61,+2.62 Cu -0.73,-0.72 Pt +1.25
each element's lowest filling  -78421.09959  0.304     Mn +4.17 Co +2.61,+2.63 Cu +0.82,+0.81 Pt +1.33
Our code's search              -78421.54498  0.858     Mn +4.13 Co -2.60,+2.61 Cu -0.73,-0.72 Pt +1.26
U-ramping                      -78421.51021  0.785     Mn +4.13 Co +2.61,+2.62 Cu -0.73,-0.72 Pt +1.26

Unlike fillings after relaxation of the cell and atoms in r²SCAN+U+D4, polymorph S400. The spin orders are calculated on filling 2
state      atoms  volume (Å³ an atom)  space group  E (eV)        gap (eV)  moments (μB)
filling 1  40     13.794               P1           -78423.45163  0.906     Mn +4.22 Co +2.64,+2.65 Cu +0.82,+0.80 Pt +1.34
filling 2  40     13.792               P1           -78423.47321  0.909     Mn +4.22 Co +2.64,+2.65 Cu +0.82,+0.80 Pt +1.35
filling 3  40     13.822               P1           -78423.15227  0.6       Mn +4.22 Co +2.66,+2.63 Cu +0.73,+0.80 Pt +0.07

The same in HSE06+D4, polymorph S400
state      E (eV)        gap (eV)  moments (μB)
filling 2  -78297.20378  2.36      Mn +4.23 Co +2.64,+2.65 Cu +0.84,+0.84 Pt +1.36
filling 1  -78297.20171  2.363     Mn +4.22 Co +2.63,+2.64 Cu +0.84,+0.84 Pt +1.36
filling 3  -78296.90813  1.882     Mn +4.22 Co +2.66,+2.63 Cu +0.80,+0.84 Pt +0.03

The primitive cell to which the supercells and wavevectors below refer, and its spins, polymorph S400
a =   0.0097  -8.2032  -0.0142  (Å; length 8.203)
b =  -8.2031   4.1110   0.0075  (Å; length 9.176)
c =   4.1165  -0.0188  -8.2036  (Å; length 9.179)
element  fractional position   moment (μB)
Mn       0.9436 0.8847 0.2430  +4.22
Co       0.6905 0.3867 0.2517  +2.64
Co       0.8188 0.6372 0.7472  +2.65
Cu       0.0649 0.1303 0.7512  +0.82
Cu       0.1946 0.3888 0.2473  +0.80
Pt       0.3168 0.6351 0.7485  +1.34

Collinear spin orders in r²SCAN+U, polymorph S400: the lowest 14 of 34, each against parallel spins in its own supercell (rows of the matrix on the primitive cell)
supercell    spins         above parallel (meV a primitive cell)  gap (eV)
100/011/002  uduuuddudddu  -332.887                               1.40
100/020/001  uduuuddudddu  -331.522                               1.29
100/011/002  uuuuuddddddu  -306.030                               1.43
100/010/001  uudddu        -305.881                               1.16
100/010/001  uddddu        -300.769                               1.35
100/011/002  uudddudduuud  -286.528                               1.36
100/010/001  uduuud        -281.828                               1.30
100/010/001  ududdu        -274.706                               1.26
100/010/001  uuuddu        -259.569                               1.16
100/010/001  udduud        -256.633                               1.38
100/010/001  uuuuud        -247.034                               1.22
100/010/001  uuduud        -242.097                               1.26
100/011/002  uuduuddduddu  -229.558                               1.31
100/010/001  uududu        -227.027                               1.02

The order that is called the lowest from here on, polymorph S400
uduuuddudddu in 100/011/002

Heisenberg fit, E = −Σ J s·s′ over pairs of unit spins within 7.0 Å, polymorph S400: 34 orders, rms energy 213.423 meV, rms miss of an order that is left out 14.758 meV
pair   distance (Å)  pairs a cell  J (meV)         error (meV)
Co–Co  4.06–4.07     1             -3.192          2.403
Co–Co  5.85–5.85     1             not determined
Co–Cu  4.03–4.13     3             -5.981          0.922
Co–Cu  5.75–5.86     8             -0.481          0.376
Co–Mn  4.07–4.12     2             -6.874          1.435
Co–Mn  5.76–5.83     3             -0.970          0.886
Co–Pt  4.09–4.11     2             -14.411         1.119
Co–Pt  5.76–5.81     3             -0.412          0.747
Cu–Cu  4.07–4.07     1             -0.257          2.382
Cu–Cu  5.89–5.89     1             not determined
Cu–Mn  4.12–4.17     2             -8.155          1.328
Cu–Mn  5.71–5.79     3             -0.179          0.811
Cu–Pt  4.11–4.15     2             -43.328         1.302
Cu–Pt  5.76–5.77     3             -1.426          0.807
Mn–Pt  5.75–5.81     3             -0.222          0.718

Our DFT code, HSE06, polymorph S400, the lowest order, run in supercell 100/011/002
Crystal: 80 atoms, lattice volume = 1103.382 Å³
Magnetization: 0.0000 μB (369.0000 up, 369.0000 down)
Absolute magnetization: 29.3952 μB (∫|ρ↑−ρ↓|, with the PAW one-centre terms)
E sigma→0 (E₀):  -156586.660530 eV

Our DFT code, HSE06, polymorph S400, a rival (uuuuuddddddu in 100/011/002), run in supercell 100/011/002
Crystal: 80 atoms, lattice volume = 1103.382 Å³
Magnetization: 0.0000 μB (369.0000 up, 369.0000 down)
Absolute magnetization: 29.5751 μB (∫|ρ↑−ρ↓|, with the PAW one-centre terms)
E sigma→0 (E₀):  -156586.598042 eV

That rival above the lowest order, polymorph S400. It is the closest among the orders that fit one supercell with the lowest, kept their moments before the hybrid and differ from it in the fitted pairs' alignments. The hybrid's difference is rounded to a hundredth of a meV
functional  meV a primitive cell
r²SCAN+U    26.857
HSE06       31.240
other orders that lie below that rival in r²SCAN+U and weren't run in HSE06: 1, the nearest within 1.364 meV of the lowest

Classical Monte Carlo on the fitted couplings, without anisotropy, polymorph S400. Those that aren't determined keep the damped fit's own values. The order parameter m is the root of the spins' share in their strongest wavevector, and the other columns are the largest cell's. χ is from the net moment's mean square with nothing subtracted, so in a cell with a net moment it grows with the cell
T (K)  m, 384 spins  m, 1296 spins  m, 4800 spins  C (k_B a spin)  χ (μB/T a spin)  net moment / saturation  wavevector
17.8   0.877         0.865          0.865          1.09            0.00824          0.005                    0 0.5 0.5
22     0.842         0.839          0.832          0.94            0.00756          0.005                    0 0.5 0.5
29.2   0.779         0.780          0.771          1.03            0.00754          0.006                    0 0.5 0.5
38.8   0.717         0.691          0.682          1.19            0.00768          0.007                    0 0.5 0.5
50     0.566         0.537          0.544          1.38            0.00817          0.009                    0 0.5 0.5
63.6   0.396         0.293          0.190          1.29            0.00983          0.011                    0 0.5 0.375
78.6   0.310         0.199          0.114          1.07            0.00763          0.011                    0 0.4 0.625
104    0.262         0.158          0.091          0.96            0.00654          0.011                    0 0.5 0.375
138    0.243         0.145          0.080          0.66            0.00566          0.012                    0 0.5 0.375

Peaks in that Monte Carlo, polymorph S400
spins  peak of m's variance (K)  maximum of smoothed C (K)  its height (k_B a spin)
384    56.12                     59.2                       1.34
1296   54.69                     44.6                       1.32
4800   58.74                     59.2                       1.57
peak of m's variance for 8 sets of couplings drawn from the fit's errors, each cooled through half as many temperatures, 384 spins (K): 83.32, 94.9, 78.12, 72.9, 44.26, 11.69, 40.11, 54.7
their standard deviation (K): 27.42
m at the lowest temperature (2 K), from the smallest cell to the largest: 0.985, 0.985, 0.985
the largest cell's strongest wavevector at the 31 temperatures below the peak: 0 0.5 0.5 at 31
its highest m there: 0.985

The lowest order after its own relaxation in r²SCAN+U+D4, polymorph S400. A supercell has its own k-mesh, so this energy doesn't compare with the primitive cell's
state         atoms  volume (Å³ an atom)  space group  E (eV)         gap (eV)  moments (μB)
lowest order  80     13.774               P1           -156847.75673  1.408     Mn +4.18,-4.18 Co -2.63,+2.62,+2.63,-2.62 Cu +0.74,+0.74,-0.74,-0.74 Pt -1.26,+1.26


Our DFT code, the lowest of the runs with spin–orbit coupling, polymorph S400. Fully relativistic potentials give this energy a zero of its own.
  R²SCAN+U gives a shell that isn't half full too little orbital moment, in an f shell by several times, so its orbital and total
  moments here are unreliable
Magnetization: |M| = 0.0017 μB,  M = (+0.0000, +0.0017, +0.0000) μB
E sigma→0 (E₀):  -156760.593268 eV
--- Hubbard shell moments (per corrected site; Tr N in electrons; μ in μ_B) ---
  shell 0 (Mn): Tr N=5.1829  μ_S=(-3.2884, +0.2707, -3.3921)  μ_L=(-0.0001, -0.0000, +0.0000)  μ=(-3.2885, +0.2706, -3.3921)
  shell 1 (Co): Tr N=7.1750  μ_S=(+1.9468, -0.1603, +2.0081)  μ_L=(+0.0647, -0.0057, +0.0662)  μ=(+2.0115, -0.1660, +2.0743)
  shell 2 (Co): Tr N=7.1745  μ_S=(-1.9342, +0.1594, -1.9954)  μ_L=(-0.0604, +0.0081, -0.0681)  μ=(-1.9947, +0.1675, -2.0635)
  shell 3 (Cu): Tr N=9.2146  μ_S=(-0.4956, +0.0408, -0.5127)  μ_L=(-0.0062, +0.0054, -0.0466)  μ=(-0.5018, +0.0462, -0.5593)
  shell 4 (Cu): Tr N=9.2128  μ_S=(-0.4992, +0.0410, -0.5143)  μ_L=(-0.0341, +0.0063, -0.0176)  μ=(-0.5333, +0.0473, -0.5319)
  (the other shells' lines are left out)

